# Thermal conductivity of the lattice: KV12Ag2Au9O36, polymorph S374

The nominal charges in KV12Ag2Au9O36 are K +1, V +5, Ag +1, Au +1 and O -2.

Thermal conductivity of the lattice of polymorph S374, from three-phonon and isotope scattering in the learned potential (phono3py, relaxation times, with the terms between branches)
| T (K) | Mean over directions (W/(m K)) | Share from coherence between branches |
| --- | --- | --- |
| 100 | 0.781 | 33% |
| 200 | 0.797 | 56% |
| 300 | 0.883 | 62% |
| 600 | 0.938 | 74% |
| 900 | 0.925 | 81% |

At 300 K, in W/(m K)
| Mean | Error bar | Along a | Along b | Along c | Mean with 30 nm grains |
| --- | --- | --- | --- | --- | --- |
| 0.88 | ±0.16 | 0.444 | 1.01 | 0.878 | 0.823 |

Sources of the error bar of S374, added in quadrature
| Source | Arithmetic | Change (W/(m K)) |
| --- | --- | --- |
| Mesh, carried on to an endless one | (0.883 − 0.810)/(∛(75/24) − 1) | 0.158 |
| Range of the constants | 0.795 − 0.810 | −0.015 |

Diffusivity κ/C and effusivity √(κC) of S374, from the mean conductivity and the harmonic heat capacity
| T (K) | κ (W/(m K)) | C (MJ/(m³ K)) | Diffusivity (mm²/s) | Effusivity (W √s/(m² K)) |
| --- | --- | --- | --- | --- |
| 100 | 0.781 | 1.15 | 0.676 | 950 |
| 300 | 0.883 | 2.08 | 0.424 | 1360 |
| 600 | 0.938 | 2.50 | 0.375 | 1530 |

The modes of S374 at 300 K, with medians weighted by the heat carried as particles
| Median frequency (THz) | Speed (km/s) | Lifetime (ps) | Mean free path (nm) |
| --- | --- | --- | --- |
| 7.1 | 2.72 | 0.72 | 3.4 |

Anharmonicity of S374
| T (K) | Width ÷ frequency, capped at 100%, mean by heat capacity | Heat capacity in overdamped modes | Anharmonic share of the rms force |
| --- | --- | --- | --- |
| 100 | 2.1% | 0.0% | 18% |
| 300 | 5.3% | 0.0% | 27% |
| 600 | 9.5% | 0.0% | 55% |

Limits and warnings
The bar is the mean's alone, and covers the mesh and the range of the third-order constants, but those constants weren't tested against DFT for S374. It doesn't cover the harmonic supercell's size, four-phonon scattering, the shift of frequencies with temperature or defects, which may matter more.
In S374 55% of the rms force at 600 K isn't harmonic, so its values at that temperature and above are rough.
For Ag in S374 66% of the rms force isn't harmonic at 300 K, so that element's motion is rough from there.
No separate long-range electric term is added to the phonons, so the splitting of longitudinal from transverse optical modes is missing at Γ and rough near it.
The values are for a perfect crystal, and assume that the phase survives at each temperature.

Wall time and hardware
The test of anharmonicity, the third-order constants and phono3py's three runs, in the learned potential, for S374 (60 atoms in the cell): 1,964 s on one H100 and 20 CPU cores, both shared with up to five other calculations.






Further known sources of error: the Lorentzian lines, which overstate the terms between branches.